# More states and competing phases in DFT: Mn2Zn3Cu2Ni2Cl18

DFT here is VASP in r²SCAN+rVV10.

Cl, as DFT relaxed it:
Cmce; a 6.240, b 4.033, c 8.147, α 90.0, β 90.0, γ 90.0
Cl 8f 0.500 0.624 0.607
Cl–Cl contacts of 2.01 Å.

The relaxation of Cl on the coarser k-mesh, printed by the script:
step  energy/eV  volume/Å³  force/(eV/Å)  pressure/GPa  cycles
   1  -23.66124    116.635        0.1035        -0.863       8
   2  -23.67282    114.316        0.1078        -0.774       8
   3  -23.70337    108.777        0.0908        -0.521      10
   4  -23.72054    104.016        0.0641        -0.187       9
   5  -23.72229    101.725        0.0062         0.141       8
   6  -23.72254    102.509        0.0015         0.087      10

VASP's OSZICAR for Cl, on the final 10×10×4 k-mesh:
       N       E                     dE             d eps       ncg     rms          rms(c)
DAV:   1    -0.237253834273E+02   -0.23725E+02   -0.67795E-01  6016   0.501E+00    0.147E+00
DAV:   2    -0.237227980516E+02    0.25854E-02   -0.18801E-02  8072   0.640E-01    0.880E-01
DAV:   3    -0.237225811953E+02    0.21686E-03   -0.40107E-03  7096   0.297E-01    0.803E-02
DAV:   4    -0.237225615765E+02    0.19619E-04   -0.32160E-04  7400   0.830E-02    0.334E-02
DAV:   5    -0.237225591882E+02    0.23884E-05   -0.34636E-05  7776   0.254E-02    0.232E-02
DAV:   6    -0.237225604583E+02   -0.12701E-05   -0.29914E-06  7424   0.112E-02    0.831E-03
DAV:   7    -0.237225612304E+02   -0.77212E-06   -0.10782E-06  4920   0.471E-03
   1 F= -.23722561E+02 E0= -.23722561E+02  d E =-.555138E-15

NiCl2, as DFT relaxed it:
R-3m; a 3.450, b 3.450, c 17.188, α 90.0, β 90.0, γ 120.0
Ni 3a 0.000 0.000 0.000
Cl 6c 0.000 0.000 0.743
Ni has 6 Cl at 2.39 Å.

The relaxation of NiCl2 on the coarser k-mesh, printed by the script:
step  energy/eV  volume/Å³  force/(eV/Å)  pressure/GPa  cycles
   1  -27.19033     63.431         0.014        -1.581      19
   2  -27.19873     62.166        0.0101        -1.368      12
   3   -27.2098     58.449        0.0156         -0.01      15
   4  -27.21131     59.262        0.0091         0.208      14
   5  -27.21194     59.045        0.0004         0.086      14

VASP's OSZICAR for NiCl2, on the final 8×8×4 k-mesh:
       N       E                     dE             d eps       ncg     rms          rms(c)
DAV:   1     0.297234312014E+03    0.29723E+03   -0.17627E+04 11848   0.237E+03
DAV:   2    -0.150271203486E+02   -0.31226E+03   -0.29021E+03 11456   0.678E+02
DAV:   3    -0.381890417732E+02   -0.23162E+02   -0.22978E+02 11704   0.173E+02
DAV:   4    -0.389530822769E+02   -0.76404E+00   -0.76323E+00 10648   0.231E+01
DAV:   5    -0.390048077313E+02   -0.51725E-01   -0.51715E-01 10088   0.531E+00
DAV:   6    -0.390082067861E+02   -0.33991E-02   -0.33988E-02 11024   0.178E+00    0.184E+01
DAV:   7    -0.268754660750E+02    0.12133E+02   -0.22231E+01 10704   0.217E+02    0.609E+00
DAV:   8    -0.271198340354E+02   -0.24437E+00   -0.11074E+00 11976   0.283E+01    0.452E+00
DAV:   9    -0.271646854937E+02   -0.44851E-01   -0.56058E-01 10512   0.253E+01    0.209E+00
DAV:  10    -0.272059850799E+02   -0.41300E-01   -0.99083E-02 12304   0.113E+01    0.100E+00
DAV:  11    -0.272124722131E+02   -0.64871E-02   -0.12377E-02 10960   0.468E+00    0.670E-01
DAV:  12    -0.272113588290E+02    0.11134E-02   -0.70505E-03 11872   0.553E+00    0.232E-01
DAV:  13    -0.272120134054E+02   -0.65458E-03   -0.24495E-03 11544   0.164E+00    0.922E-02
DAV:  14    -0.272120945547E+02   -0.81149E-04   -0.26159E-04 11856   0.769E-01    0.570E-02
DAV:  15    -0.272120543165E+02    0.40238E-04   -0.50108E-05 11360   0.200E-01    0.224E-02
DAV:  16    -0.272120371184E+02    0.17198E-04   -0.13821E-05 11560   0.129E-01    0.818E-03
DAV:  17    -0.272120323273E+02    0.47912E-05   -0.35320E-06  9224   0.807E-02    0.486E-03
DAV:  18    -0.272120314553E+02    0.87196E-06   -0.57622E-07  5936   0.289E-02
   1 F= -.27212031E+02 E0= -.27212031E+02  d E =-.729661E-93  mag=     2.0000

Mn5NiCl12, as DFT relaxed it:
C2/m; a 6.287, b 10.891, c 11.779, α 90.0, β 100.1, γ 90.0
Mn 2b 0.500 0.000 0.000
Mn 4g 0.000 0.167 0.000
Mn 4h 0.500 0.167 0.500
Ni 2c 0.000 0.000 0.500
Cl 4i 0.127 0.000 0.879
Cl 4i 0.280 0.000 0.383
Cl 8j 0.802 0.159 0.383
Cl 8j 0.873 0.333 0.122
Mn has 6 Cl at 2.52–2.54 Å; Ni has 6 Cl at 2.42 Å.

The relaxation of Mn5NiCl12 on the coarser k-mesh, printed by the script:
step   energy/eV  volume/Å³  force/(eV/Å)  pressure/GPa  cycles
   1  -189.31432      458.8        0.0475        -1.037      22
   2  -189.37162    449.735        0.0615        -0.952      18
   3  -189.42299    441.202        0.0665        -0.894      18
   4  -189.47432    432.385        0.0649         -0.81      18
   5  -189.52111    423.262        0.0591        -0.666      14
   6  -189.56284      412.4         0.031        -0.399      13
   7  -189.57816    400.368        0.0264         0.149      15
   8  -189.58088    403.556        0.0134           0.1      13
   9  -189.58499    406.372        0.0306         0.065      13
  10  -189.59165    408.686        0.0756         0.086      13
  11  -189.59685    410.251        0.1196          0.14      13
  12   -189.6044    409.942        0.1277         0.147      12
  13  -189.62402    406.947        0.1147         0.125      19
  14  -189.64752      397.1        0.0103         0.073      13
  15  -189.64703    396.024        0.0372         0.045      17
  16   -189.6496    396.995        0.0025         0.109      13

VASP's OSZICAR for Mn5NiCl12, on the final 4×4×2 k-mesh:
       N       E                     dE             d eps       ncg     rms          rms(c)
DAV:   1     0.391444136725E+04    0.39144E+04   -0.83332E+04  9712   0.231E+03
DAV:   2     0.531218603901E+03   -0.33832E+04   -0.32088E+04 10920   0.987E+02
DAV:   3    -0.107637857716E+03   -0.63886E+03   -0.57952E+03 13408   0.600E+02
DAV:   4    -0.229376612877E+03   -0.12174E+03   -0.11419E+03 13440   0.313E+02
DAV:   5    -0.249491854731E+03   -0.20115E+02   -0.19676E+02 13440   0.153E+02
DAV:   6    -0.252925618034E+03   -0.34338E+01   -0.33631E+01 13440   0.683E+01    0.345E+01
DAV:   7    -0.193248924880E+03    0.59677E+02   -0.10401E+02 12144   0.184E+02    0.301E+01
DAV:   8    -0.189555749642E+03    0.36932E+01   -0.22860E+01 11824   0.125E+02    0.116E+01
DAV:   9    -0.189737349330E+03   -0.18160E+00   -0.48197E+00 13088   0.259E+01    0.901E+00
DAV:  10    -0.189523866588E+03    0.21348E+00   -0.33245E+00 12840   0.373E+01    0.491E+00
DAV:  11    -0.189602678253E+03   -0.78812E-01   -0.92313E-01 12752   0.174E+01    0.324E+00
DAV:  12    -0.189654528977E+03   -0.51851E-01   -0.35389E-01 10912   0.111E+01    0.134E+00
DAV:  13    -0.189650128925E+03    0.44001E-02   -0.69573E-02 12832   0.639E+00    0.642E-01
DAV:  14    -0.189649699557E+03    0.42937E-03   -0.29670E-02 12936   0.327E+00    0.372E-01
DAV:  15    -0.189649838377E+03   -0.13882E-03   -0.34051E-03 12568   0.132E+00    0.198E-01
DAV:  16    -0.189649818729E+03    0.19647E-04   -0.12344E-03 12992   0.658E-01    0.105E-01
DAV:  17    -0.189649427777E+03    0.39095E-03   -0.25673E-04 13008   0.307E-01    0.617E-02
DAV:  18    -0.189649198025E+03    0.22975E-03   -0.59140E-05 10656   0.121E-01    0.264E-02
DAV:  19    -0.189649176298E+03    0.21727E-04   -0.15934E-05  7144   0.103E-01    0.123E-02
DAV:  20    -0.189649205524E+03   -0.29226E-04   -0.67357E-06  6024   0.496E-02    0.697E-03
DAV:  21    -0.189649212796E+03   -0.72718E-05   -0.42169E-06  5720   0.403E-02    0.318E-03
DAV:  22    -0.189649199047E+03    0.13749E-04   -0.28863E-06  5296   0.293E-02    0.180E-03
DAV:  23    -0.189649203431E+03   -0.43841E-05   -0.26490E-06  4968   0.319E-02
   1 F= -.18964920E+03 E0= -.18964920E+03  d E =-.393744E-53  mag=    26.9998

Mn5ZnCl12, as DFT relaxed it:
C2/m; a 6.286, b 10.971, c 11.824, α 90.0, β 90.4, γ 90.0
Mn 2d 0.500 0.000 0.500
Mn 4h 0.000 0.167 0.500
Mn 4g 0.500 0.167 0.000
Zn 2a 0.000 0.000 0.000
Cl 4i 0.835 0.000 0.618
Cl 4i 0.676 0.000 0.116
Cl 8j 0.164 0.163 0.116
Cl 8j 0.165 0.333 0.381
Mn has 6 Cl at 2.52–2.53 Å; Zn has 6 Cl at 2.46–2.47 Å.

The relaxation of Mn5ZnCl12 on the coarser k-mesh, printed by the script:
step   energy/eV  volume/Å³  force/(eV/Å)  pressure/GPa  cycles
   1  -186.38508    453.296        0.0429        -0.969      22
   2   -186.4406     444.25        0.0533        -0.871      13
   3  -186.48968    435.578        0.0528        -0.776      18
   4  -186.53455    426.329        0.0499        -0.614      14
   5  -186.57243    415.547        0.0239        -0.341      13
   6  -186.58527    405.503        0.0164         0.153      19
   7  -186.58588    407.744        0.0064         0.098      14

VASP's OSZICAR for Mn5ZnCl12, on the final 4×4×2 k-mesh:
       N       E                     dE             d eps       ncg     rms          rms(c)
DAV:   1     0.382680068805E+04    0.38268E+04   -0.73451E+04  7548   0.218E+03
DAV:   2     0.643938704639E+03   -0.31829E+04   -0.30154E+04  9048   0.922E+02
DAV:   3    -0.856844804924E+02   -0.72962E+03   -0.66494E+03 12312   0.547E+02
DAV:   4    -0.221435227520E+03   -0.13575E+03   -0.12826E+03 12992   0.309E+02
DAV:   5    -0.240388024700E+03   -0.18953E+02   -0.18578E+02 12992   0.113E+02
DAV:   6    -0.243160484819E+03   -0.27725E+01   -0.27204E+01 12992   0.516E+01    0.270E+01
DAV:   7    -0.188424659408E+03    0.54736E+02   -0.49378E+01 11152   0.104E+02    0.105E+01
DAV:   8    -0.186792627644E+03    0.16320E+01   -0.13154E+01 12792   0.353E+01    0.748E+00
DAV:   9    -0.186507762858E+03    0.28486E+00   -0.33655E+00 12320   0.191E+01    0.470E+00
DAV:  10    -0.186543022519E+03   -0.35260E-01   -0.94160E-01 12216   0.921E+00    0.283E+00
DAV:  11    -0.186603311709E+03   -0.60289E-01   -0.39992E-01 10520   0.119E+01    0.976E-01
DAV:  12    -0.186589714396E+03    0.13597E-01   -0.68031E-02 12216   0.353E+00    0.607E-01
DAV:  13    -0.186587666591E+03    0.20478E-02   -0.19310E-02 12448   0.955E-01    0.275E-01
DAV:  14    -0.186587974264E+03   -0.30767E-03   -0.17287E-03 12352   0.470E-01    0.177E-01
DAV:  15    -0.186587528920E+03    0.44534E-03   -0.67064E-04 12264   0.361E-01    0.107E-01
DAV:  16    -0.186587047453E+03    0.48147E-03   -0.18911E-04 12168   0.165E-01    0.529E-02
DAV:  17    -0.186586820142E+03    0.22731E-03   -0.39974E-05  9064   0.866E-02    0.190E-02
DAV:  18    -0.186586757897E+03    0.62244E-04   -0.14806E-05  6880   0.465E-02    0.137E-02
DAV:  19    -0.186586766189E+03   -0.82920E-05   -0.90680E-06  6208   0.508E-02    0.915E-03
DAV:  20    -0.186586800995E+03   -0.34806E-04   -0.72524E-06  5912   0.355E-02    0.313E-03
DAV:  21    -0.186586794222E+03    0.67733E-05   -0.42337E-06  5624   0.350E-02    0.216E-03
DAV:  22    -0.186586793397E+03    0.82517E-06   -0.22232E-06  5208   0.346E-02
   1 F= -.18658679E+03 E0= -.18658679E+03  d E =-.537080E-17  mag=    25.0000

Mn2NiCl6, as DFT relaxed it:
C2/m; a 13.147, b 3.586, c 8.532, α 90.0, β 104.9, γ 90.0
Mn 4i 0.834 0.500 0.672
Ni 2a 0.000 0.000 0.000
Cl 4i 0.696 0.000 0.635
Cl 4i 0.528 0.500 0.289
Cl 4i 0.872 0.500 0.976
Mn has 6 Cl at 2.51–2.54 Å; Ni has 6 Cl at 2.40–2.43 Å.

The relaxation of Mn2NiCl6 on the coarser k-mesh, printed by the script:
step  energy/eV  volume/Å³  force/(eV/Å)  pressure/GPa  cycles
   1  -92.00396    219.756        0.0265        -0.642      19
   2  -92.03048     215.37        0.0301        -0.573      18
   3  -92.06793    209.213        0.0411        -0.426      18
   4  -92.09824     203.01        0.0406        -0.217      18
   5  -92.11632    196.251        0.0387         0.163      17
   6  -92.12523    193.276         0.039         0.378      17
   7  -92.12754    191.513        0.0464         0.542      19
   8  -92.13168    193.917        0.0115         0.218      16
   9  -92.13233    194.361         0.011         0.122      14

VASP's OSZICAR for Mn2NiCl6, on the final 7×4×3 k-mesh:
       N       E                     dE             d eps       ncg     rms          rms(c)
DAV:   1     0.115794289191E+04    0.11579E+04   -0.51028E+04 20360   0.263E+03
DAV:   2     0.321380515887E+02   -0.11258E+04   -0.10702E+04 20136   0.114E+03
DAV:   3    -0.110228456962E+03   -0.14237E+03   -0.13571E+03 20240   0.377E+02
DAV:   4    -0.123589187165E+03   -0.13361E+02   -0.13103E+02 20120   0.993E+01
DAV:   5    -0.124903613343E+03   -0.13144E+01   -0.12841E+01 19688   0.319E+01
DAV:   6    -0.125088581865E+03   -0.18497E+00   -0.18073E+00 19312   0.114E+01    0.278E+01
DAV:   7    -0.947069179676E+02    0.30382E+02   -0.74385E+01 17688   0.245E+02    0.294E+01
DAV:   8    -0.915141365385E+02    0.31928E+01   -0.92822E+00 19040   0.166E+02    0.919E+00
DAV:   9    -0.920414822055E+02   -0.52735E+00   -0.19987E+00 19368   0.245E+01    0.700E+00
DAV:  10    -0.920714541051E+02   -0.29972E-01   -0.15570E+00 19384   0.381E+01    0.360E+00
DAV:  11    -0.921060125617E+02   -0.34558E-01   -0.38964E-01 18832   0.153E+01    0.233E+00
DAV:  12    -0.921341414214E+02   -0.28129E-01   -0.17848E-01 18576   0.120E+01    0.942E-01
DAV:  13    -0.921346587924E+02   -0.51737E-03   -0.29773E-02 19896   0.345E+00    0.450E-01
DAV:  14    -0.921342452893E+02    0.41350E-03   -0.66644E-03 19624   0.168E+00    0.265E-01
DAV:  15    -0.921339084372E+02    0.33685E-03   -0.14617E-03 19400   0.707E-01    0.148E-01
DAV:  16    -0.921339859013E+02   -0.77464E-04   -0.73281E-04 19496   0.998E-01    0.763E-02
DAV:  17    -0.921338422586E+02    0.14364E-03   -0.14348E-04 19664   0.259E-01    0.438E-02
DAV:  18    -0.921337068814E+02    0.13538E-03   -0.38433E-05 17176   0.111E-01    0.206E-02
DAV:  19    -0.921337163281E+02   -0.94467E-05   -0.18100E-05 11572   0.604E-02    0.101E-02
DAV:  20    -0.921337293259E+02   -0.12998E-04   -0.34123E-06  8612   0.425E-02    0.514E-03
DAV:  21    -0.921337409037E+02   -0.11578E-04   -0.37321E-06  9052   0.357E-02    0.278E-03
DAV:  22    -0.921337408011E+02    0.10259E-06   -0.12855E-06  8076   0.335E-02
   1 F= -.92133741E+02 E0= -.92133741E+02  d E =-.263474E-13  mag=    12.0000

Mn5CuCl12, as DFT relaxed it:
C2/m; a 6.395, b 10.772, c 11.874, α 90.0, β 101.9, γ 90.0
Mn 2d 0.500 0.000 0.500
Mn 4h 0.500 0.667 0.500
Mn 4g 0.500 0.162 0.000
Cu 2a 0.000 0.000 0.000
Cl 4i 0.123 0.000 0.380
Cl 4i 0.304 0.000 0.874
Cl 8j 0.807 0.156 0.887
Cl 8j 0.379 0.833 0.621
Mn has 6 Cl at 2.47–2.60 Å; Cu has 6 Cl at 2.34–2.69 Å.

The relaxation of Mn5CuCl12 on the coarser k-mesh, printed by the script:
step   energy/eV  volume/Å³  force/(eV/Å)  pressure/GPa  cycles
   1  -186.38213    457.169        0.0925        -0.818      24
   2   -186.4373    448.045        0.0898        -0.746      18
   3  -186.48672    439.516         0.085        -0.668      17
   4  -186.53474    430.533        0.0721        -0.561      17
   5  -186.57497    421.247        0.0555        -0.384      17
   6  -186.60449    410.705        0.0213        -0.072      19
   7  -186.61808    404.045        0.0341         0.239      21
   8  -186.63161    398.745        0.0744         0.515      22
   9  -186.64245    393.661        0.1148         0.807      20
  10  -186.64915    390.304        0.1261         0.993      19
  11  -186.66197    392.702        0.0911         0.809      14
  12  -186.68247    399.806        0.0214         0.135      15
  13  -186.68315    400.181         0.006         0.106      16

VASP's OSZICAR for Mn5CuCl12, on the final 4×4×2 k-mesh:
       N       E                     dE             d eps       ncg     rms          rms(c)
DAV:   1     0.337800339868E+04    0.33780E+04   -0.80033E+04  7792   0.191E+03
DAV:   2     0.451789914694E+03   -0.29262E+04   -0.27783E+04  9800   0.908E+02
DAV:   3    -0.132816384612E+03   -0.58461E+03   -0.53101E+03 12528   0.502E+02
DAV:   4    -0.235166028639E+03   -0.10235E+03   -0.96837E+02 12888   0.281E+02
DAV:   5    -0.245904930500E+03   -0.10739E+02   -0.10376E+02 12504   0.111E+02
DAV:   6    -0.247377976707E+03   -0.14730E+01   -0.14333E+01 12904   0.272E+01    0.312E+01
DAV:   7    -0.187917911722E+03    0.59460E+02   -0.57575E+01 10360   0.976E+01    0.130E+01
DAV:   8    -0.186905079539E+03    0.10128E+01   -0.11644E+01 12216   0.317E+01    0.116E+01
DAV:   9    -0.186775217736E+03    0.12986E+00   -0.20044E+00 12280   0.134E+01    0.918E+00
DAV:  10    -0.186632096712E+03    0.14312E+00   -0.10616E+00 11696   0.824E+00    0.383E+00
DAV:  11    -0.186669018792E+03   -0.36922E-01   -0.25140E-01 11736   0.578E+00    0.206E+00
DAV:  12    -0.186684366295E+03   -0.15348E-01   -0.64691E-02 10672   0.348E+00    0.874E-01
DAV:  13    -0.186682418648E+03    0.19476E-02   -0.19103E-02 12000   0.122E+00    0.451E-01
DAV:  14    -0.186683668979E+03   -0.12503E-02   -0.46802E-03 12192   0.612E-01    0.175E-01
DAV:  15    -0.186683468192E+03    0.20079E-03   -0.58802E-04 12104   0.274E-01    0.125E-01
DAV:  16    -0.186682951068E+03    0.51712E-03   -0.17556E-04 11528   0.239E-01    0.555E-02
DAV:  17    -0.186682851374E+03    0.99695E-04   -0.14403E-04 11232   0.112E-01    0.269E-02
DAV:  18    -0.186682778868E+03    0.72506E-04   -0.15386E-05  6816   0.662E-02    0.166E-02
DAV:  19    -0.186682776029E+03    0.28391E-05   -0.79161E-06  6296   0.582E-02
   1 F= -.18668278E+03 E0= -.18668278E+03  d E =-.313754E-07  mag=    25.9999

MnCu5Cl12, as DFT relaxed it:
C2/m; a 6.650, b 10.032, c 11.772, α 90.0, β 103.1, γ 90.0
Mn 2a 0.000 0.000 0.000
Cu 2d 0.500 0.000 0.500
Cu 4h 0.500 0.333 0.500
Cu 4g 0.500 0.833 0.000
Cl 4i 0.836 0.000 0.381
Cl 4i 0.595 0.000 0.888
Cl 8j 0.580 0.324 0.877
Cl 8j 0.666 0.166 0.618
Mn has 6 Cl at 2.42–2.72 Å; Cu has 4 Cl at 2.28–2.31 Å.

The relaxation of MnCu5Cl12 on the coarser k-mesh, printed by the script:
step   energy/eV  volume/Å³  force/(eV/Å)  pressure/GPa  cycles
   1  -153.93342    430.298        0.1844         -0.83      21
   2   -153.9905     421.73        0.1757        -0.704      15
   3  -154.08283    411.091         0.159        -0.657      15
   4  -154.13596    401.217        0.1457        -0.459      16
   5  -154.18902    393.051        0.1049        -0.274      15
   6  -154.21395    380.255        0.0298         0.178      14
   7  -154.21202    383.495        0.0429         0.005      16
   8  -154.21486    382.497         0.004          0.07      15

VASP's OSZICAR for MnCu5Cl12, on the final 6×6×3 k-mesh:
       N       E                     dE             d eps       ncg     rms          rms(c)
DAV:   1     0.169308138531E+04    0.16931E+04   -0.75211E+04 17604   0.175E+03
DAV:   2     0.509878334404E+02   -0.16421E+04   -0.15487E+04 21256   0.587E+02
DAV:   3    -0.189976276399E+03   -0.24096E+03   -0.23232E+03 24408   0.222E+02
DAV:   4    -0.205721566018E+03   -0.15745E+02   -0.15443E+02 23856   0.580E+01
DAV:   5    -0.206651696084E+03   -0.93013E+00   -0.92174E+00 23676   0.140E+01
DAV:   6    -0.206716812149E+03   -0.65116E-01   -0.64781E-01 20888   0.386E+00    0.354E+01
DAV:   7    -0.153528688421E+03    0.53188E+02   -0.81247E+01 22736   0.903E+01    0.268E+01
DAV:   8    -0.154223223780E+03   -0.69454E+00   -0.92506E+00 26056   0.339E+01    0.234E+01
DAV:   9    -0.154313400860E+03   -0.90177E-01   -0.14134E+00 24400   0.204E+01    0.148E+01
DAV:  10    -0.154123780980E+03    0.18962E+00   -0.11695E+00 22656   0.212E+01    0.737E+00
DAV:  11    -0.154227356716E+03   -0.10358E+00   -0.85091E-01 23712   0.195E+01    0.278E+00
DAV:  12    -0.154226800323E+03    0.55639E-03   -0.11884E-01 22784   0.554E+00    0.181E+00
DAV:  13    -0.154223285301E+03    0.35150E-02   -0.22651E-02 25128   0.150E+00    0.123E+00
DAV:  14    -0.154224442323E+03   -0.11570E-02   -0.17374E-02 25520   0.309E+00    0.479E-01
DAV:  15    -0.154225193533E+03   -0.75121E-03   -0.43785E-03 22268   0.759E-01    0.264E-01
DAV:  16    -0.154225068060E+03    0.12547E-03   -0.12339E-03 25072   0.867E-01    0.130E-01
DAV:  17    -0.154225049992E+03    0.18068E-04   -0.28257E-04 25660   0.261E-01    0.821E-02
DAV:  18    -0.154225080633E+03   -0.30641E-04   -0.18458E-04 24844   0.152E-01    0.386E-02
DAV:  19    -0.154225106089E+03   -0.25456E-04   -0.75795E-05 21064   0.800E-02    0.198E-02
DAV:  20    -0.154225116411E+03   -0.10322E-04   -0.55828E-06  9460   0.352E-02    0.944E-03
DAV:  21    -0.154225116543E+03   -0.13169E-06   -0.38289E-06  8920   0.345E-02
   1 F= -.15422512E+03 E0= -.15421363E+03  d E =-.229702E-01  mag=     9.7890

Mn3CuCl8, as DFT relaxed it:
C2/m; a 12.164, b 7.338, c 7.214, α 90.0, β 125.3, γ 90.0
Mn 2b 0.000 0.500 0.000
Mn 4f 0.750 0.250 0.500
Cu 2a 0.000 0.000 0.000
Cl 4i 0.753 0.000 0.263
Cl 8j 0.999 0.253 0.756
Cl 4i 0.732 0.500 0.233
Mn has 6 Cl at 2.47–2.57 Å; Cu has 6 Cl at 2.30–2.55 Å.

The relaxation of Mn3CuCl8 on the coarser k-mesh, printed by the script:
step   energy/eV  volume/Å³  force/(eV/Å)  pressure/GPa  cycles
   1  -121.48753    296.529        0.0296         -0.97      25
   2  -121.52798     290.61        0.0362        -0.902      16
   3   -121.5721     283.95        0.0417        -0.806      18
   4  -121.61201    277.148        0.0392        -0.683      17
   5   -121.6439    269.851        0.0277        -0.427      17
   6  -121.65656    260.887        0.0168         0.128      18
   7  -121.65836    263.111        0.0123         0.036      16
   8  -121.65852    262.822        0.0022         0.102      19

VASP's OSZICAR for Mn3CuCl8, on the final 6×7×6 k-mesh:
       N       E                     dE             d eps       ncg     rms          rms(c)
DAV:   1     0.186003948362E+04    0.18600E+04   -0.56527E+04 51816   0.191E+03
DAV:   2     0.162419603714E+03   -0.16976E+04   -0.16153E+04 61176   0.857E+02
DAV:   3    -0.128565973233E+03   -0.29099E+03   -0.26741E+03 74000   0.396E+02
DAV:   4    -0.159258079061E+03   -0.30692E+02   -0.29596E+02 75672   0.134E+02
DAV:   5    -0.161712633423E+03   -0.24546E+01   -0.23740E+01 75624   0.363E+01
DAV:   6    -0.161990822381E+03   -0.27819E+00   -0.27194E+00 75848   0.132E+01    0.263E+01
DAV:   7    -0.122312223457E+03    0.39679E+02   -0.39626E+01 65060   0.979E+01    0.106E+01
DAV:   8    -0.121789100365E+03    0.52312E+00   -0.74067E+00 73304   0.391E+01    0.101E+01
DAV:   9    -0.121756610478E+03    0.32490E-01   -0.14882E+00 72264   0.199E+01    0.975E+00
DAV:  10    -0.121696620141E+03    0.59990E-01   -0.68886E-01 73568   0.783E+00    0.783E+00
DAV:  11    -0.121649745034E+03    0.46875E-01   -0.38737E-01 70040   0.910E+00    0.312E+00
DAV:  12    -0.121670401500E+03   -0.20656E-01   -0.13226E-01 70024   0.521E+00    0.129E+00
DAV:  13    -0.121667393476E+03    0.30080E-02   -0.34059E-02 73536   0.285E+00    0.600E-01
DAV:  14    -0.121668476615E+03   -0.10831E-02   -0.48053E-03 75544   0.802E-01    0.307E-01
DAV:  15    -0.121668276517E+03    0.20010E-03   -0.17326E-03 72456   0.885E-01    0.162E-01
DAV:  16    -0.121668173612E+03    0.10290E-03   -0.58220E-04 72608   0.458E-01    0.925E-02
DAV:  17    -0.121668029712E+03    0.14390E-03   -0.18699E-04 71824   0.218E-01    0.731E-02
DAV:  18    -0.121667779477E+03    0.25024E-03   -0.93084E-05 68304   0.191E-01    0.238E-02
DAV:  19    -0.121667797244E+03   -0.17767E-04   -0.93046E-06 37720   0.452E-02    0.141E-02
DAV:  20    -0.121667794174E+03    0.30702E-05   -0.23207E-06 28304   0.349E-02
   1 F= -.12166779E+03 E0= -.12165774E+03  d E =-.201059E-01  mag=    15.7300
